# Local structure and the atoms' vibrations: Ga2Sb5F21, polymorph S18

The nominal charges in Ga2Sb5F21 are Ga +3, Sb +3 and F -1.

Local structure and the atoms' vibrations of polymorph S18: near contacts, from the learned potential's harmonic phonons
| Pair | Contacts in the primitive cell | Mean length (Å) | Static variance (Å²) | Thermal σ² at 20 K (Å²) | At 300 K | Range of lengths (Å) | Range of σ² at 300 K |
| --- | --- | --- | --- | --- | --- | --- | --- |
| Ga–F | 24 | 1.881 | 0.0004 | 0.0025 | 0.0035 | 1.854 to 1.923 | 0.0031 to 0.0041 |
| Sb–F | 40 | 2.024 | 0.0135 | 0.0025 | 0.0042 | 1.899 to 2.216 | 0.0019 to 0.0084 |

The atoms' vibrations in S18, where β is the reduced partition function ratio for a nominal isotope one unit heavier than the element's mean mass
| Element | Kinetic energy at 300 K (meV) | Mean force constant (N/m) | 1000 ln β per mass unit at 300 K | At 600 K |
| --- | --- | --- | --- | --- |
| F | 47.03 | 136 | 15.97 | 4.26 |
| Ga | 45.25 | 382 | 3.54 | 0.93 |
| Sb | 42.19 | 359 | 1.07 | 0.29 |

Limits and warnings
The motion is harmonic, so the peaks are symmetric. These values have no error bar of their own.
With the force constants interpolated between the supercell's own wave vectors, S18 has imaginary modes down to 0.55i THz, which are left out of any sum that meets them. At q = (0, 0, 1/2) in the conventional cell's reciprocal axes, interpolation gives 0.55i THz, and a supercell that holds that wave vector gives 0.23 THz. So that mode is an artefact of the interpolation. False softness tends to overstate the atoms' thermal motion, and makes other values that hang on the lowest modes less sure.
In S18 48% of the rms force at 600 K isn't harmonic, so its values at that temperature and above are rough.
For Sb in S18 43% of the rms force isn't harmonic at 300 K, so that element's motion is rough from there.
No separate long-range electric term is added to the phonons, so the splitting of longitudinal from transverse optical modes is missing at Γ and rough near it.

Wall time and hardware
The phonons, the pair distributions and the neutron spectra together, in the learned potential, for S18 (56 atoms in the cell): 91 s on one H100 and 20 CPU cores, both shared with up to five other calculations.
